# The linear electro-optic effect: K4TaNbVSbO12, polymorph S14

The nominal charges in K4TaNbVSbO12 are K +1, Ta +5, Nb +5, V +5, Sb +5 and O -2.

The state of this polymorph that was run is S39.

The modes are from r²SCAN+rVV10, and the response to a field from r²SCAN, in our DFT code.

A field changes the inverse of ε∞ by r times the field, which is the linear electro-optic effect. In a field too fast for the crystal to change its shape, r has two parts. The electrons' is −4d/n⁴ along a principal axis, from the second-harmonic tensor d that was calculated with the piezoelectricity. In pm/V, with the light's pairs xx, yy, zz, yz, xz and xy as rows and the field along x, y and z as columns, it is:

```
-0.714   0.000  -0.030
-0.265   0.000  -0.028
-0.654   0.000  -0.094
 0.000  -0.028   0.000
-0.027   0.000  -0.736
 0.000  -0.279   0.000
```

The ions' part comes from modes that both carry a dipole p and have a Raman tensor R. A field E moves the mode by p·E/ω², which changes ε∞ by 4πR/V times that. The dipoles and tensors are those calculated for the infrared and Raman spectra. Each mode gives the following to r₅₃, the largest entry of the whole, and to its own largest entry, in pm/V:

| cm⁻¹ | Symmetry | Size of p (e/√amu) | Size of R (Å²/√amu) | To r₅₃ | Its largest |
| --- | --- | --- | --- | --- | --- |
| 73.5 | A″ | 0.0095 | 0.129 | 0.0000 | 0.0025 |
| 75.4 | A′ | 0.2912 | 0.151 | -0.0899 | 0.0899 |
| 81.5 | A″ | 0.2302 | 0.092 | 0.0000 | 0.0487 |
| 83.5 | A′ | 0.3154 | 0.220 | -0.0963 | 0.0963 |
| 98.2 | A′ | 0.5553 | 0.426 | -0.3152 | 0.3152 |
| 102.6 | A″ | 0.3244 | 0.186 | 0.0000 | 0.0603 |
| 103.2 | A′ | 0.2235 | 0.339 | -0.0935 | 0.0935 |
| 103.5 | A″ | 0.0278 | 0.427 | 0.0000 | 0.0152 |
| 117.9 | A″ | 0.9863 | 0.194 | 0.0000 | 0.1898 |
| 122.6 | A′ | 0.9893 | 0.618 | -0.1979 | 0.5756 |
| 134.5 | A′ | 3.1208 | 2.749 | -6.7604 | 6.7604 |
| 149.3 | A″ | 1.0889 | 0.181 | 0.0000 | 0.1357 |
| 150.9 | A″ | 0.2602 | 0.225 | 0.0000 | 0.0313 |
| 151.7 | A′ | 0.3031 | 0.524 | -0.0038 | 0.1397 |
| 154.3 | A′ | 0.3163 | 0.197 | 0.0023 | 0.0323 |
| 156.6 | A′ | 0.5439 | 0.520 | -0.1574 | 0.1574 |
| 157.9 | A′ | 0.4726 | 0.192 | -0.0002 | 0.0629 |
| 158.8 | A″ | 0.1224 | 0.164 | 0.0000 | 0.0119 |
| 159.9 | A′ | 0.6581 | 0.057 | -0.0040 | 0.0175 |
| 160.7 | A″ | 0.7219 | 0.189 | 0.0000 | 0.0751 |
| 163.3 | A′ | 0.7301 | 0.476 | -0.0353 | 0.1791 |
| 164.7 | A′ | 1.0132 | 0.679 | -0.2587 | 0.2587 |
| 166.3 | A′ | 0.4985 | 0.116 | -0.0096 | 0.0268 |
| 168.0 | A′ | 0.7454 | 0.539 | -0.2023 | 0.2023 |
| 169.9 | A′ | 0.2322 | 0.262 | -0.0154 | 0.0170 |
| 170.5 | A′ | 0.2295 | 0.259 | -0.0001 | 0.0312 |
| 171.6 | A′ | 0.6227 | 0.262 | -0.0465 | 0.0624 |
| 172.3 | A′ | 0.4256 | 0.302 | -0.0578 | 0.0578 |
| 173.5 | A″ | 1.5738 | 0.136 | 0.0000 | 0.0989 |
| 174.0 | A′ | 0.3081 | 0.336 | -0.0338 | 0.0338 |
| 175.7 | A″ | 0.0741 | 0.064 | 0.0000 | 0.0020 |
| 175.8 | A′ | 0.0608 | 0.119 | -0.0002 | 0.0037 |
| 176.1 | A′ | 0.3154 | 0.465 | -0.0573 | 0.0573 |
| 177.8 | A″ | 0.2899 | 0.287 | 0.0000 | 0.0354 |
| 179.4 | A′ | 0.1816 | 0.190 | -0.0114 | 0.0142 |
| 180.2 | A′ | 0.1719 | 0.113 | -0.0059 | 0.0059 |
| 182.2 | A′ | 0.9980 | 0.872 | -0.3744 | 0.3744 |
| 182.9 | A″ | 0.0178 | 0.005 | 0.0000 | 0.0000 |
| 184.4 | A″ | 0.3543 | 0.178 | 0.0000 | 0.0254 |
| 185.3 | A′ | 0.5007 | 0.177 | -0.0234 | 0.0234 |
| 186.4 | A″ | 0.1168 | 0.049 | 0.0000 | 0.0025 |
| 187.6 | A″ | 0.2662 | 0.107 | 0.0000 | 0.0104 |
| 188.2 | A′ | 1.2753 | 0.928 | -0.4827 | 0.4827 |
| 189.6 | A″ | 0.2989 | 0.207 | 0.0000 | 0.0190 |
| 190.4 | A″ | 0.1779 | 0.070 | 0.0000 | 0.0047 |
| 196.9 | A′ | 0.2821 | 0.285 | -0.0110 | 0.0192 |
| 198.4 | A′ | 0.3035 | 0.538 | -0.0255 | 0.0513 |
| 199.2 | A′ | 0.4051 | 0.752 | -0.0013 | 0.1170 |
| 200.6 | A″ | 0.2147 | 0.330 | 0.0000 | 0.0188 |
| 202.3 | A″ | 0.2312 | 0.113 | 0.0000 | 0.0081 |
| 205.1 | A′ | 1.3372 | 0.965 | -0.4180 | 0.4180 |
| 205.5 | A″ | 0.7253 | 0.309 | 0.0000 | 0.0814 |
| 206.5 | A″ | 0.6602 | 0.052 | 0.0000 | 0.0115 |
| 207.4 | A′ | 0.7526 | 0.616 | -0.1481 | 0.1481 |
| 209.2 | A″ | 0.0628 | 0.180 | 0.0000 | 0.0039 |
| 210.0 | A″ | 0.1284 | 0.153 | 0.0000 | 0.0068 |
| 210.3 | A′ | 1.1102 | 0.585 | -0.1592 | 0.1592 |
| 211.2 | A″ | 1.4096 | 0.187 | 0.0000 | 0.0900 |
| 211.2 | A′ | 1.3816 | 0.848 | -0.3735 | 0.3735 |
| 213.3 | A″ | 2.0527 | 0.373 | 0.0000 | 0.2591 |
| 217.6 | A″ | 0.2926 | 0.227 | 0.0000 | 0.0180 |
| 219.2 | A″ | 0.4154 | 0.093 | 0.0000 | 0.0116 |
| 220.1 | A′ | 0.7524 | 0.539 | -0.0013 | 0.1079 |
| 221.2 | A′ | 0.5386 | 0.127 | -0.0017 | 0.0199 |
| 221.3 | A″ | 0.3889 | 0.210 | 0.0000 | 0.0257 |
| 222.0 | A″ | 0.2449 | 0.199 | 0.0000 | 0.0121 |
| 224.7 | A′ | 0.7923 | 0.302 | -0.0004 | 0.0732 |
| 225.3 | A″ | 0.1565 | 0.221 | 0.0000 | 0.0085 |
| 227.9 | A′ | 0.5310 | 0.633 | -0.0004 | 0.1210 |
| 229.3 | A′ | 1.2856 | 0.642 | -0.0332 | 0.1804 |
| 230.4 | A′ | 0.4117 | 0.292 | -0.0030 | 0.0316 |
| 231.3 | A″ | 0.7755 | 0.444 | 0.0000 | 0.0983 |
| 232.9 | A′ | 2.1324 | 0.714 | -0.0894 | 0.2764 |
| 241.6 | A″ | 0.2909 | 0.277 | 0.0000 | 0.0184 |
| 242.8 | A′ | 1.2299 | 1.311 | -0.1688 | 0.2849 |
| 246.7 | A″ | 0.1727 | 0.135 | 0.0000 | 0.0058 |
| 248.5 | A′ | 1.0313 | 0.491 | -0.0810 | 0.0810 |
| 254.7 | A′ | 0.3996 | 0.706 | -0.0432 | 0.0479 |
| 260.3 | A′ | 0.4921 | 0.528 | 0.0012 | 0.0460 |
| 267.8 | A′ | 0.6246 | 0.803 | 0.0057 | 0.1005 |
| 270.6 | A′ | 1.0373 | 0.910 | -0.1386 | 0.1386 |
| 275.4 | A″ | 0.0190 | 0.326 | 0.0000 | 0.0012 |
| 277.8 | A′ | 1.3603 | 1.515 | -0.0005 | 0.3424 |
| 279.7 | A′ | 0.1752 | 0.472 | -0.0016 | 0.0131 |
| 280.7 | A″ | 0.9424 | 1.257 | 0.0000 | 0.2205 |
| 283.2 | A″ | 0.5534 | 1.238 | 0.0000 | 0.1316 |
| 284.5 | A″ | 0.5472 | 0.666 | 0.0000 | 0.0691 |
| 285.6 | A′ | 0.6732 | 0.839 | -0.0428 | 0.0985 |
| 287.2 | A″ | 0.1738 | 1.156 | 0.0000 | 0.0322 |
| 291.9 | A′ | 0.5758 | 0.470 | -0.0196 | 0.0402 |
| 292.8 | A′ | 0.0298 | 0.511 | 0.0000 | 0.0023 |
| 294.2 | A′ | 0.3413 | 0.410 | -0.0083 | 0.0209 |
| 296.0 | A″ | 0.0431 | 0.633 | 0.0000 | 0.0043 |
| 298.7 | A″ | 0.2111 | 0.062 | 0.0000 | 0.0018 |
| 299.3 | A′ | 0.5567 | 0.509 | -0.0340 | 0.0346 |
| 300.9 | A″ | 0.0436 | 0.379 | 0.0000 | 0.0027 |
| 302.2 | A″ | 0.2657 | 0.382 | 0.0000 | 0.0163 |
| 305.0 | A″ | 0.1648 | 0.131 | 0.0000 | 0.0031 |
| 305.8 | A′ | 0.3028 | 0.781 | -0.0002 | 0.0364 |
| 306.3 | A′ | 0.1612 | 0.561 | -0.0022 | 0.0126 |
| 308.0 | A″ | 0.0389 | 0.097 | 0.0000 | 0.0004 |
| 310.8 | A′ | 0.3102 | 0.203 | -0.0026 | 0.0066 |
| 313.6 | A″ | 0.4441 | 0.836 | 0.0000 | 0.0579 |
| 314.1 | A′ | 0.0248 | 0.221 | -0.0001 | 0.0007 |
| 320.6 | A″ | 0.0054 | 0.870 | 0.0000 | 0.0006 |
| 329.9 | A″ | 0.0445 | 0.063 | 0.0000 | 0.0003 |
| 331.1 | A″ | 0.0309 | 0.365 | 0.0000 | 0.0011 |
| 335.5 | A′ | 0.4160 | 2.828 | 0.0000 | 0.1343 |
| 344.9 | A′ | 0.2093 | 0.345 | -0.0086 | 0.0086 |
| 358.2 | A″ | 0.0238 | 0.107 | 0.0000 | 0.0003 |
| 359.2 | A″ | 0.0219 | 0.281 | 0.0000 | 0.0007 |
| 361.3 | A′ | 0.1253 | 0.350 | -0.0039 | 0.0041 |
| 362.2 | A′ | 0.0225 | 0.360 | 0.0003 | 0.0009 |
| 368.7 | A″ | 0.0218 | 3.268 | 0.0000 | 0.0072 |
| 377.3 | A′ | 0.1210 | 1.034 | -0.0014 | 0.0137 |
| 386.3 | A′ | 0.1277 | 0.638 | -0.0020 | 0.0077 |
| 392.2 | A″ | 1.1789 | 1.849 | 0.0000 | 0.2185 |
| 394.8 | A″ | 0.2569 | 0.223 | 0.0000 | 0.0053 |
| 395.4 | A′ | 0.0035 | 0.747 | 0.0000 | 0.0002 |
| 400.0 | A″ | 0.3522 | 0.655 | 0.0000 | 0.0221 |
| 400.9 | A′ | 0.0171 | 0.228 | 0.0000 | 0.0003 |
| 401.3 | A″ | 0.0234 | 0.494 | 0.0000 | 0.0010 |
| 402.5 | A′ | 0.0563 | 0.833 | -0.0010 | 0.0035 |
| 406.3 | A′ | 0.1206 | 0.661 | -0.0020 | 0.0075 |
| 406.5 | A″ | 0.0783 | 0.340 | 0.0000 | 0.0020 |
| 418.0 | A′ | 0.0925 | 0.485 | 0.0009 | 0.0034 |
| 419.0 | A′ | 0.0465 | 0.343 | 0.0006 | 0.0014 |
| 427.8 | A′ | 0.7718 | 1.998 | 0.0000 | 0.1822 |
| 429.5 | A″ | 0.1380 | 0.171 | 0.0000 | 0.0014 |
| 431.0 | A″ | 0.0107 | 0.503 | 0.0000 | 0.0004 |
| 435.2 | A′ | 0.1074 | 0.595 | 0.0011 | 0.0044 |
| 439.8 | A′ | 0.3626 | 1.652 | -0.0002 | 0.0430 |
| 442.5 | A′ | 0.3113 | 1.492 | 0.0000 | 0.0331 |
| 443.5 | A′ | 0.2285 | 0.981 | 0.0006 | 0.0141 |
| 446.5 | A′ | 0.0147 | 0.171 | 0.0000 | 0.0002 |
| 448.4 | A′ | 0.2639 | 1.292 | 0.0000 | 0.0255 |
| 450.1 | A′ | 0.1114 | 0.514 | -0.0021 | 0.0040 |
| 453.6 | A′ | 0.1104 | 0.438 | -0.0020 | 0.0025 |
| 456.3 | A′ | 0.2862 | 0.711 | -0.0043 | 0.0172 |
| 464.9 | A′ | 0.1936 | 1.726 | 0.0001 | 0.0276 |
| 501.2 | A′ | 0.3070 | 0.846 | -0.0127 | 0.0127 |
| 511.3 | A″ | 0.1702 | 0.123 | 0.0000 | 0.0009 |
| 512.1 | A′ | 0.1621 | 0.635 | -0.0033 | 0.0033 |
| 514.4 | A″ | 0.2963 | 1.178 | 0.0000 | 0.0178 |
| 517.1 | A″ | 1.7998 | 0.303 | 0.0000 | 0.0212 |
| 519.4 | A′ | 0.5826 | 0.947 | -0.0132 | 0.0286 |
| 522.8 | A′ | 0.3732 | 2.345 | 0.0014 | 0.0350 |
| 525.8 | A′ | 2.0243 | 1.835 | -0.1056 | 0.1510 |
| 545.7 | A″ | 0.6106 | 3.859 | 0.0000 | 0.1218 |
| 547.5 | A″ | 0.1885 | 0.321 | 0.0000 | 0.0027 |
| 548.8 | A″ | 0.1071 | 0.748 | 0.0000 | 0.0040 |
| 564.0 | A′ | 1.0771 | 2.193 | -0.0456 | 0.0876 |
| 572.9 | A′ | 0.8609 | 0.829 | -0.0168 | 0.0210 |
| 577.7 | A′ | 2.5855 | 2.282 | -0.0916 | 0.2052 |
| 598.5 | A′ | 0.5184 | 1.025 | 0.0000 | 0.0221 |
| 612.4 | A′ | 1.2336 | 0.338 | -0.0001 | 0.0175 |
| 628.2 | A′ | 1.9313 | 1.149 | -0.0526 | 0.0568 |
| 637.6 | A″ | 1.2538 | 0.627 | 0.0000 | 0.0274 |
| 638.2 | A″ | 1.4809 | 0.476 | 0.0000 | 0.0225 |
| 638.5 | A″ | 0.2854 | 0.161 | 0.0000 | 0.0015 |
| 642.1 | A′ | 0.3338 | 0.614 | 0.0035 | 0.0067 |
| 666.3 | A′ | 1.2139 | 0.512 | -0.0164 | 0.0164 |
| 716.6 | A″ | 2.4103 | 14.438 | 0.0000 | 1.0453 |
| 785.0 | A′ | 1.1554 | 12.775 | 0.0000 | 0.3700 |
| 817.7 | A′ | 0.0464 | 1.236 | 0.0000 | 0.0015 |
| 823.2 | A′ | 0.0580 | 0.434 | -0.0002 | 0.0005 |
| 828.5 | A′ | 0.9361 | 19.009 | 0.0000 | 0.3156 |
| 836.3 | A″ | 0.0910 | 1.475 | 0.0000 | 0.0023 |
| 842.6 | A″ | 0.0351 | 0.788 | 0.0000 | 0.0005 |
| 847.9 | A′ | 0.0169 | 0.841 | 0.0001 | 0.0002 |
| 848.6 | A′ | 0.0284 | 0.550 | 0.0000 | 0.0003 |
| 852.8 | A′ | 0.0509 | 2.381 | 0.0000 | 0.0023 |
| 883.6 | A′ | 0.0097 | 1.007 | 0.0000 | 0.0001 |
| 888.4 | A′ | 0.0107 | 0.603 | 0.0000 | 0.0001 |
| 895.2 | A′ | 0.0051 | 4.089 | 0.0000 | 0.0003 |
| 928.4 | A′ | 0.0397 | 1.267 | 0.0002 | 0.0006 |
| 932.5 | A′ | 0.0209 | 1.267 | -0.0001 | 0.0003 |

Together with the electrons' part, the tensor at zero strain is:

```
 -3.424    0.000    0.082
 -2.320    0.000   -0.073
 -1.784    0.000   -2.454
  0.000   -0.161    0.000
  1.157    0.000  -12.247
  0.000   -2.867    0.000
```

So r₅₃ is -0.736 from the electrons plus -11.511 from the ions, or -12.247 pm/V. The bound on d gives an error of 0.026, an error of 0.793 Å² in each atom's Raman slopes 0.703, the tests of the frequencies 0.373 and the error of ε∞ 0.252, which is 0.835 in quadrature. A slow field also strains the crystal, which adds a part that isn't included. The light's frequency is taken as zero.

The error bars are numerical, and rounded up. They leave out the functional's own error, which is usually the larger, and all effects of temperature.
